# Phonons of CsAl3H10 in DFT: CsAl3HgH12

Calculated with VASP (r²SCAN+rVV10) and phonopy.

## The displacements

| Run | Atom | Displacement (Å) | Energy above the undisplaced cell (meV) | Restoring force over displacement (eV/Å²) | Electronic steps |
| --- | --- | --- | --- | --- | --- |
| 1 | H 1 | 0.0084 0.0114 0.0142 | 1.13 | 5.877 | 16 |
| 2 | H 1 | 0.0084 −0.0114 0.0142 | 1.00 | 3.700 | 16 |
| 3 | H 1 | 0.0139 −0.0054 −0.0134 | 1.25 | 7.358 | 16 |
| 4 | H 13 | 0.0084 0.0114 0.0142 | 0.85 | 5.812 | 16 |
| 5 | H 13 | 0.0084 −0.0114 0.0142 | 0.95 | 5.800 | 16 |
| 6 | H 13 | 0.0139 −0.0054 −0.0134 | 0.89 | 4.415 | 16 |
| 7 | H 19 | 0.0084 0.0114 0.0142 | 1.46 | 6.581 | 16 |
| 8 | H 19 | 0.0084 −0.0114 0.0142 | 1.44 | 6.583 | 16 |
| 9 | H 19 | 0.0139 −0.0054 −0.0134 | 1.21 | 4.747 | 16 |
| 10 | H 25 | 0.0084 0.0114 0.0142 | 1.12 | 5.457 | 16 |
| 11 | H 25 | 0.0084 −0.0114 0.0142 | 1.30 | 5.456 | 16 |
| 12 | H 25 | 0.0139 −0.0054 −0.0134 | 1.25 | 6.829 | 16 |
| 13 | H 31 | 0.0084 0.0114 0.0142 | 0.36 | 3.763 | 16 |
| 14 | H 31 | 0.0084 −0.0114 0.0142 | 1.07 | 5.889 | 16 |
| 15 | H 31 | 0.0139 −0.0054 −0.0134 | 1.13 | 4.209 | 16 |
| 16 | Al 61 | 0.0084 0.0114 0.0142 | 2.87 | 15.151 | 16 |
| 17 | Al 61 | 0.0084 −0.0114 0.0142 | 2.95 | 15.152 | 16 |
| 18 | Al 61 | 0.0139 −0.0054 −0.0134 | 3.26 | 17.100 | 16 |
| 19 | Al 73 | 0.0084 0.0114 0.0142 | 2.72 | 13.540 | 16 |
| 20 | Al 73 | 0.0084 −0.0114 0.0142 | 2.72 | 13.535 | 16 |
| 21 | Al 73 | 0.0139 −0.0054 −0.0134 | 3.18 | 15.846 | 16 |
| 22 | Cs 79 | 0.0084 0.0114 0.0142 | 0.36 | 1.739 | 16 |
| 23 | Cs 79 | 0.0084 −0.0114 0.0142 | 0.37 | 1.761 | 16 |
| 24 | Cs 79 | 0.0139 −0.0054 −0.0134 | 0.39 | 1.893 | 16 |
| 25 | H 1 | −0.0084 −0.0114 −0.0142 | 1.25 | 5.895 | 16 |
| 26 | H 1 | −0.0084 0.0114 −0.0142 | 0.52 | 3.748 | 16 |
| 27 | H 1 | −0.0139 0.0054 0.0134 | 1.64 | 6.962 | 16 |
| 28 | H 13 | −0.0084 −0.0114 −0.0142 | 1.46 | 5.600 | 16 |
| 29 | H 13 | −0.0084 0.0114 −0.0142 | 1.36 | 5.589 | 16 |
| 30 | H 13 | −0.0139 0.0054 0.0134 | 0.94 | 4.564 | 16 |
| 31 | H 19 | −0.0084 −0.0114 −0.0142 | 1.15 | 6.321 | 16 |
| 32 | H 19 | −0.0084 0.0114 −0.0142 | 1.17 | 6.322 | 16 |
| 33 | H 19 | −0.0139 0.0054 0.0134 | 0.74 | 4.833 | 16 |
| 34 | H 25 | −0.0084 −0.0114 −0.0142 | 1.30 | 5.343 | 8 |
| 35 | H 25 | −0.0084 0.0114 −0.0142 | 1.12 | 5.343 | 8 |
| 36 | H 25 | −0.0139 0.0054 0.0134 | 1.49 | 6.699 | 16 |
| 37 | H 31 | −0.0084 −0.0114 −0.0142 | 1.16 | 3.714 | 16 |
| 38 | H 31 | −0.0084 0.0114 −0.0142 | 1.31 | 5.872 | 16 |
| 39 | H 31 | −0.0139 0.0054 0.0134 | 0.58 | 4.185 | 16 |
| 40 | Al 61 | −0.0084 −0.0114 −0.0142 | 3.21 | 15.083 | 16 |
| 41 | Al 61 | −0.0084 0.0114 −0.0142 | 3.13 | 15.085 | 16 |
| 42 | Al 61 | −0.0139 0.0054 0.0134 | 3.55 | 16.801 | 16 |
| 43 | Al 73 | −0.0084 −0.0114 −0.0142 | 2.72 | 13.540 | 16 |
| 44 | Al 73 | −0.0084 0.0114 −0.0142 | 2.72 | 13.535 | 16 |
| 45 | Al 73 | −0.0139 0.0054 0.0134 | 3.18 | 15.846 | 16 |
| 46 | Cs 79 | −0.0084 −0.0114 −0.0142 | 0.58 | 1.743 | 8 |
| 47 | Cs 79 | −0.0084 0.0114 −0.0142 | 0.37 | 1.761 | 15 |
| 48 | Cs 79 | −0.0139 0.0054 0.0134 | 0.39 | 1.893 | 16 |

## The run that the report quotes

```
DAV:  10    -0.497767514848E+03   -0.47586E-04   -0.16339E-06   280   0.361E-03    0.202E-01
DAV:  11    -0.497767577817E+03   -0.62968E-04   -0.49083E-06   344   0.482E-03    0.111E-01
DAV:  12    -0.497767600287E+03   -0.22471E-04   -0.16938E-06   224   0.285E-03    0.841E-02
DAV:  13    -0.497767637801E+03   -0.37514E-04   -0.88664E-07   256   0.291E-03    0.352E-02
DAV:  14    -0.497767659050E+03   -0.21249E-04   -0.10665E-06   184   0.264E-03    0.687E-03
DAV:  15    -0.497767663633E+03   -0.45828E-05   -0.41315E-07   184   0.228E-03    0.172E-03
DAV:  16    -0.497767665225E+03   -0.15924E-05   -0.14851E-07   184   0.121E-03
   1 F= -.49776767E+03 E0= -.49776767E+03  d E =-.251761E-22
```

```
  FREE ENERGIE OF THE ION-ELECTRON SYSTEM (eV)
  ---------------------------------------------------
  free  energy   TOTEN  =      -497.76766523 eV

  energy  without entropy=     -497.76766523  energy(sigma->0) =     -497.76766523
 POSITION                                       TOTAL-FORCE (eV/Angst)
 -----------------------------------------------------------------------------------
      3.12534     -1.73694      0.96671         0.019064     -0.011902     -0.024272
      7.04279     -4.62889      0.96444         0.007818      0.014334     -0.010890
     10.96024     -7.52083      0.96218         0.003577      0.018526     -0.011709
      7.04279      1.15500      0.96444         0.006975      0.011464     -0.011783
     10.96024     -1.73694      0.96218         0.009036      0.013034     -0.011360
      7.39459     -1.73694      8.16580         0.009524      0.016273     -0.011702
      5.06135      4.62889      6.23012        -0.008026     -0.018689      0.004877
      8.97880      1.73694      6.22785        -0.009172     -0.010491      0.011909
     12.89625     -1.15500      6.22559        -0.009744     -0.013312      0.011763
      8.97880     -4.04695      6.22785        -0.006108     -0.022916      0.009367
      8.62701     -1.15500     -0.97351        -0.011728     -0.011294      0.012678
      5.06135     -1.15500      6.23012        -0.008724     -0.012368      0.011506
      6.84529      2.89194      6.09022         0.018621      0.006297      0.011563
     10.76274     -0.00000      6.08795         0.012652      0.004562      0.010618
     14.68019     -2.89195      6.08569         0.011294      0.003902      0.009203
      6.49350     -0.00000     -1.11114         0.003716      0.003805      0.012518
     10.41095     -2.89195     -1.11341         0.012935      0.004647      0.011225
      6.84529     -2.89195      6.09022         0.015922      0.004191      0.007975
      4.95979      2.89195      4.51729        -0.014970     -0.001439      0.001604
      8.87724     -0.00000      4.51502        -0.016614     -0.000846      0.001961
     12.79469     -2.89194      4.51275        -0.017720     -0.001299      0.001605
      8.87724     -5.78389      4.51502        -0.021034     -0.002075      0.006626
      8.52545     -2.89194     -2.68634        -0.017821     -0.000864      0.004361
      4.95979     -2.89194      4.51729        -0.016100     -0.000613      0.000518
     10.86316     -0.00000     -0.71094         0.002025      0.005933     -0.010506
      7.29750     -0.00000      6.49268         0.003246      0.008594     -0.010542
     11.21495     -2.89195      6.49042         0.002011      0.007281     -0.010175
      3.02826     -0.00000     -0.70641         0.016863      0.003593     -0.056680
      6.94571     -2.89195     -0.70868         0.000809      0.008251     -0.008445
     10.86316     -5.78389     -0.71094         0.001732      0.009382     -0.011096
      5.06135      1.15500      6.23012         0.003466      0.012722      0.016761
      8.97880     -1.73694      6.22785         0.003093      0.010987      0.016544
      8.62701      1.15500     -0.97351         0.000164      0.010625      0.017398
      4.70956     -1.73694     -0.97124         0.003441      0.018484      0.017161
      8.62701     -4.62889     -0.97351         0.001648      0.012156      0.017615
      5.06135     -4.62889      6.23012         0.003218      0.016231      0.010463
      7.39459     -4.04695      8.16580         0.010511     -0.027181     -0.030888
      7.04279     -1.15500      0.96444        -0.005082     -0.011489     -0.016779
     10.96024     -4.04695      0.96218        -0.002752     -0.011591     -0.016600
     11.31204     -1.15500      8.16354        -0.003235     -0.012407     -0.016549
     10.96024      1.73694      0.96218        -0.008285     -0.018373     -0.017273
      7.39459      1.73694      8.16580        -0.001421     -0.007589     -0.017458
      4.80665      0.00000      0.70188         0.051827     -0.012052     -0.012897
      8.72410     -2.89195      0.69961        -0.003770     -0.007148      0.010793
      5.15844     -2.89195      7.90324        -0.002780     -0.006595      0.009103
     12.99334     -2.89195      7.89871        -0.004002     -0.008300      0.010263
      5.15844      2.89194      7.90324        -0.001174     -0.008263      0.009133
      9.07589      0.00000      7.90097        -0.002189     -0.006987      0.009994
      1.34140      0.00000      1.10661         0.037345     -0.008167     -0.029147
      5.25886     -2.89194      1.10434        -0.016272     -0.001784     -0.011274
      9.17631     -5.78389      1.10208        -0.015358     -0.003542     -0.010407
      9.52810     -2.89194      8.30344        -0.010481     -0.004900     -0.011213
      9.17631      0.00000      1.10208        -0.016430     -0.005011     -0.010698
      5.61065      0.00000      8.30570        -0.012319     -0.003668     -0.010290
      3.22690     -0.00000      2.67954         0.026097     -0.005553     -0.103441
      7.14435     -2.89195      2.67728         0.015866      0.001421     -0.001964
     11.06181     -5.78389      2.67501         0.015606      0.002241     -0.000023
      7.14435      2.89195      2.67728         0.016657      0.000736     -0.001359
     11.06181     -0.00000      2.67501         0.016085     -0.000135     -0.000866
      7.49615     -0.00000      9.87864         0.017547      0.002311     -0.001798
      3.09250     -0.00537      1.03193        -0.189567      0.072140      0.276383
      6.99607     -2.89195      1.04303         0.018564     -0.000164      0.002227
     10.91352     -5.78389      1.04077         0.016774     -0.002744      0.001382
     11.26532     -2.89195      8.24213         0.014427      0.007370      0.002888
     10.91352     -0.00000      1.04077         0.015171      0.010028      0.002568
      7.34786     -0.00000      8.24439         0.011525     -0.002070      0.004718
      5.10807      2.89195      6.15153        -0.020931     -0.000297     -0.003035
      9.02552      0.00000      6.14926        -0.012674     -0.004767     -0.004172
     12.94297     -2.89194      6.14700        -0.010483     -0.001709     -0.003937
      4.75628      0.00000     -1.04983         0.037950      0.001452     -0.070317
      8.67373     -2.89194     -1.05210        -0.010413     -0.005273     -0.007867
      5.10807     -2.89194      6.15153        -0.016447     -0.007384     -0.000664
      0.00000      0.00000      0.00000         0.024856      0.000804      0.024892
      3.91745     -2.89195     -0.00227        -0.000296     -0.019384     -0.003118
      7.83490     -5.78389     -0.00453         0.003083     -0.000409     -0.000944
      8.18669     -2.89195      7.19683        -0.011295      0.001970      0.011325
      7.83490      0.00000     -0.00453         0.011678      0.000271      0.001774
      4.26924     -0.00000      7.19909        -0.001103     -0.001023     -0.000831
      2.13462      2.89195      3.59955         0.001609     -0.007673     -0.005946
      6.05207     -0.00000      3.59728        -0.000635      0.000452      0.003953
      9.96952     -2.89194      3.59502         0.001153      0.000949     -0.001140
      6.05207     -5.78389      3.59728        -0.003252     -0.000117     -0.002611
      5.70028     -2.89194     -3.60408         0.003333     -0.001143     -0.003303
      2.13462     -2.89195      3.59955        -0.000107      0.005580     -0.001243
 -----------------------------------------------------------------------------------
    total drift:                                0.000106     -0.000001      0.000457
```

## Frequencies at the wave vectors that the supercell holds, in THz

(0.333, 0.333, −0.333): 1.15 1.71 1.88 3.63 3.86 5.83 6.57 7.59 8.15 8.54 9.82 11.47 13.02 17.04 18.09 18.92 19.50 19.99 21.13 22.00 23.37 24.35 24.99 26.99 28.56 29.46 29.89 31.98 32.26 34.04 37.02 40.49 42.77 44.57 48.44 48.86 48.88 50.42 50.49 53.61 55.81 57.95

(0.000, 0.500, 0.500): 1.21 1.54 1.81 4.04 4.92 5.14 5.74 7.14 8.02 8.89 9.84 11.52 14.08 15.09 18.12 19.70 20.10 20.10 21.02 22.11 22.24 24.09 27.07 27.13 28.01 29.15 29.46 32.14 33.00 33.62 37.40 40.73 41.98 44.52 47.13 48.17 49.14 49.39 53.59 54.20 55.67 57.91

(−0.333, 0.167, −0.167): 1.23 1.59 1.84 3.79 4.52 5.55 6.55 7.02 7.76 8.63 9.92 11.34 14.42 15.29 17.51 19.67 20.23 20.80 20.97 21.33 22.90 24.32 26.62 27.08 28.10 29.10 29.47 32.38 32.84 33.60 37.39 40.64 41.95 44.55 47.62 48.36 48.72 49.19 53.55 54.55 55.38 57.87

Further known sources of error: the phonons' missing dipole–dipole term.
